# A swap for S4: NaZn2AsSe

Its self-consistent runs, the preliminary ones and those for corrections included. Energies and band edges depend on the cutoff and k-points, and different programs and functionals share no zero. A gap that is reported also takes in k-points off these meshes
| Program | Functional | Cutoff (eV) | Cell | Å³/atom | k-points | Energy (eV) | Band edges on its mesh (eV) | Pressure (GPa) | Largest force (eV/Å) |
| --- | --- | --- | --- | --- | --- | --- | --- | --- | --- |
| Our DFT code | r2scan+rvv10 | 500 | Na2Zn4As2Se2 | 21.062 | 14 | −36961.69300 | 7.4304 8.3139 | −0.041 | 0.0404 |
| Our DFT code | r2scan+rvv10 | 500 | Na2Zn4As2Se2 | 21.101 | 16 | −36961.71075 | 7.4407 8.2926 | 0.001 | 0.0009 |
| Our DFT code | r2scan+rvv10 | 500 | Na2Zn4As2Se2 | 21.101 | 38 | −36961.72103 | 7.4388 8.2923 | 0.004 | 0.0020 |
| Our DFT code | r2scan+rvv10 | 500 | Na2Zn4As2Se2 | 21.101 | 27 | −36961.72115 | 7.4387 8.2923 | 0.004 | 0.0020 |
| Our DFT code | r2scan+rvv10 | 500 | Zn28Na14As14Se14 | 21.101 | 5 | −258730.95933 | 7.4907 8.2672 | 0.371 | 0.0055 |
| Our DFT code | r2scan+rvv10 (spin) | 500 | Zn28Na14As14Se14 | 21.101 | 5 | −258730.95933 | 7.4907 8.2672 | 0.371 | 0.0055 |
| Our DFT code | r2scan+rvv10 | 500 | Na14Zn28As14Se14 | 21.101 | 5 | −258730.30633 | 7.4046 8.1642 | 0.423 | 0.0099 |
| Our DFT code | r2scan+rvv10 (spin) | 500 | Na14Zn28As14Se14 | 21.101 | 5 | −258730.30633 | 7.4046 8.1642 | 0.423 | 0.0099 |
| Our DFT code | r2scan+rvv10 | 500 | Zn28Na14As14Se14 | 21.101 | 5 | −258730.89927 | 7.3953 8.2707 | 0.286 | 0.0104 |
| Our DFT code | r2scan+rvv10 (spin) | 500 | Zn28Na14As14Se14 | 21.101 | 5 | −258730.89927 | 7.3953 8.2707 | 0.286 | 0.0104 |
| Our DFT code | r2scan+rvv10 | 500 | Na2Zn4As2Se2 | 21.101 | 32 | −36961.72014 | 7.4390 8.2923 | 0.001 | 0.0017 |
| Our DFT code | r2scan+rvv10 | 500 | Na2Zn4As2Se2 | 21.101 | 19 | −36961.72082 | 7.4389 8.2923 |  |  |
| Our DFT code | r2scan+rvv10 | 500 | Na2Zn4As2Se2 | 21.101 | 12 | −36961.71801 | 7.4395 8.2924 | −0.003 | 0.0014 |
| Our DFT code | r2scan+rvv10 | 500 | Zn28Na14As14Se14 | 21.101 | 16 | −258730.97416 | 7.4900 8.2673 | 0.376 | 0.0054 |
| Our DFT code | r2scan+rvv10 | 500 | Zn28Na14As14Se14 | 21.101 | 16 | −258730.91406 | 7.3948 8.2707 | 0.290 | 0.0099 |
| Our DFT code | r2scan+rvv10 | 500 | Na14Zn28As14Se14 | 21.101 | 5 | −258732.02608 | 7.4397 8.2921 | −0.007 | 0.0024 |
| Our DFT code | r2scan+rvv10 | 500 | Zn28Na14As14Se14 | 21.101 | 5 | −258729.58391 | 7.4978 8.1351 | 0.471 | 0.0121 |
| Our DFT code | r2scan+rvv10 (spin) | 500 | Zn28Na14As14Se14 | 21.101 | 5 | −258729.58391 | 7.4978 8.1351 | 0.471 | 0.0121 |
| Our DFT code | r2scan+rvv10 | 500 | Zn28Na14As14Se14 | 21.101 | 16 | −258729.59794 | 7.4971 8.1351 | 0.475 | 0.0131 |
| Our DFT code | r2scan+rvv10 | 500 | Na14Zn28As14Se14 | 21.101 | 5 | −258732.02600 | 7.4375 8.2935 | −0.003 | 0.0056 |
